# Phonons of AgAu3 in DFT: K2Tl2Ag2Sn9Au3Cl27

Calculated with VASP (r²SCAN+rVV10) and phonopy.

## The displacements

| Run | Atom | Displacement (Å) | Energy above the undisplaced cell (meV) | Restoring force over displacement (eV/Å²) | Electronic steps |
| --- | --- | --- | --- | --- | --- |
| 1 | Ag 1 | 0.0141 0.0141 0.0000 | 1.30 | 5.899 | 10 |
| 2 | Au 17 | 0.0141 0.0141 0.0000 | 1.90 | 6.337 | 11 |
| 3 | Ag 1 | −0.0141 −0.0141 0.0000 | 1.30 | 5.895 | 10 |
| 4 | Au 17 | −0.0141 −0.0141 0.0000 | 1.90 | 6.333 | 10 |

## The run that the report quotes

```
DAV:   5    -0.267643490231E+04   -0.20392E-02   -0.16494E-02 32840   0.649E-01    0.226E-01
DAV:   6    -0.267643540006E+04   -0.49776E-03   -0.13739E-03 35712   0.205E-01    0.102E-01
DAV:   7    -0.267643549232E+04   -0.92257E-04   -0.16092E-04 34744   0.559E-02    0.250E-02
DAV:   8    -0.267643551511E+04   -0.22787E-04   -0.20695E-05 23568   0.199E-02    0.168E-02
DAV:   9    -0.267643551814E+04   -0.30293E-05   -0.30968E-06 12176   0.104E-02    0.916E-03
DAV:  10    -0.267643551614E+04    0.20008E-05   -0.16154E-06 11080   0.629E-03    0.426E-03
DAV:  11    -0.267643551626E+04   -0.12538E-06   -0.91862E-07 10888   0.643E-03
   1 F= -.26764355E+04 E0= -.26763837E+04  d E =-.103600E+00
```

```
  FREE ENERGIE OF THE ION-ELECTRON SYSTEM (eV)
  ---------------------------------------------------
  free  energy   TOTEN  =     -2676.43551626 eV

  energy  without entropy=    -2676.33191622  energy(sigma->0) =    -2676.38371624
 POSITION                                       TOTAL-FORCE (eV/Angst)
 -----------------------------------------------------------------------------------
     10.23588      2.04718     -6.14153        -0.004289      0.011264      0.014391
      6.14153      2.04718      2.04718         0.000284     -0.000126     -0.000234
     10.23588      2.04718      2.04718        -0.000013     -0.000021      0.000003
     14.33023      2.04718      2.04718         0.000595      0.000254      0.000187
     18.42458      6.14153      2.04718        -0.004542      0.012125     -0.015121
     14.33023      6.14153     -6.14153         0.000769      0.000477     -0.000157
     10.23588      6.14153      2.04718         0.000051     -0.000011      0.000294
     14.33023      6.14153      2.04718         0.000083      0.000186      0.000345
     10.23588      2.04718     -2.04718        -0.004289      0.011264     -0.014391
     14.33023      2.04718     -2.04718         0.000284     -0.000126      0.000234
     10.23588      2.04718      6.14153        -0.000013     -0.000021     -0.000003
      6.14153      2.04718     -2.04718         0.000595      0.000254     -0.000187
     10.23588      6.14153     -2.04718        -0.004542      0.012125      0.015121
     14.33023      6.14153     -2.04718         0.000769      0.000477      0.000157
     18.42458      6.14153     -2.04718         0.000051     -0.000011     -0.000294
     14.33023      6.14153      6.14153         0.000083      0.000186     -0.000345
     10.25002      4.10849     -4.09435        -0.093687     -0.085537      0.000000
     14.33023      4.09435     -4.09435         0.004331     -0.001222      0.000000
     10.23588      4.09435      4.09435        -0.000324      0.000059      0.000000
     14.33023      4.09435      4.09435         0.003952     -0.001112      0.000000
     10.23588      0.00000      4.09435        -0.000736      0.003706     -0.000000
      6.14153      0.00000     -4.09435        -0.003396     -0.004104      0.000000
     10.23588      0.00000     -4.09435        -0.000596      0.003446      0.000000
      6.14153      0.00000      4.09435         0.000507     -0.000641      0.000000
     10.23588      4.09435      0.00000        -0.000807     -0.001049      0.000140
     14.33023      4.09435      0.00000        -0.001643     -0.000048     -0.002058
     18.42458      4.09435      0.00000        -0.000807     -0.001049     -0.000140
      6.14153      4.09435      0.00000        -0.001643     -0.000048      0.002058
      2.04718      0.00000      0.00000        -0.000239     -0.001096     -0.001277
      6.14153      0.00000      0.00000         0.000350      0.000376      0.000047
     10.23588      0.00000      0.00000        -0.000239     -0.001096      0.001277
     14.33023      0.00000      0.00000         0.000350      0.000376     -0.000047
     12.28305      2.04718     -4.09435        -0.001153     -0.003977      0.000000
      8.18870      2.04718      4.09435        -0.000007     -0.000553      0.000000
     12.28305      2.04718      4.09435        -0.000062      0.000216      0.000000
      8.18870      2.04718     -4.09435         0.025943      0.028554      0.000000
     12.28305      6.14153     -4.09435         0.029132      0.032020      0.000000
     16.37740      6.14153     -4.09435         0.000131      0.000126      0.000000
     12.28305      6.14153      4.09435        -0.000118     -0.000511      0.000000
     16.37740      6.14153      4.09435        -0.001249     -0.003596      0.000000
     12.28305      2.04718      0.00000         0.000131      0.000213     -0.000135
     16.37740      2.04718      0.00000         0.000344      0.000081      0.000520
      4.09435      2.04718      0.00000         0.000131      0.000213      0.000135
      8.18870      2.04718      0.00000         0.000344      0.000081     -0.000520
     12.28305      6.14153      0.00000         0.000341      0.000250      0.000680
     16.37740      6.14153      0.00000         0.000105      0.000383     -0.000250
     20.47175      6.14153      0.00000         0.000341      0.000250     -0.000680
      8.18870      6.14153      0.00000         0.000105      0.000383      0.000250
     12.28305      4.09435     -6.14153         0.013700     -0.004888     -0.017635
      8.18870      4.09435      2.04718         0.000018      0.000121     -0.000302
     12.28305      4.09435      2.04718        -0.000136      0.000172      0.000525
     16.37740      4.09435      2.04718         0.012960     -0.004577      0.016679
     12.28305      0.00000      2.04718         0.000647      0.000939     -0.000263
      8.18870      0.00000     -6.14153         0.000657      0.000859      0.000243
      4.09435      0.00000      2.04718        -0.000319      0.000293      0.000411
      8.18870      0.00000      2.04718        -0.000380      0.000385     -0.000289
     12.28305      4.09435     -2.04718         0.013700     -0.004888      0.017635
     16.37740      4.09435     -2.04718         0.000018      0.000121      0.000302
     12.28305      4.09435      6.14153        -0.000136      0.000172     -0.000525
      8.18870      4.09435     -2.04718         0.012960     -0.004577     -0.016679
      4.09435      0.00000     -2.04718         0.000647      0.000939      0.000263
      8.18870      0.00000     -2.04718         0.000657      0.000859     -0.000243
     12.28305      0.00000     -2.04718        -0.000319      0.000293     -0.000411
      8.18870      0.00000      6.14153        -0.000380      0.000385      0.000289
 -----------------------------------------------------------------------------------
    total drift:                                0.000100     -0.000043     -0.000000
```

## Frequencies at the wave vectors that the supercell holds, in THz

(0.250, −0.250, 0.250): 1.23 1.23 2.16 2.32 2.32 2.53 2.53 2.84 3.67 4.09 4.45 4.45

(0.500, 0.000, 0.000): 1.70 1.70 1.89 1.89 2.43 2.79 3.17 3.44 3.44 3.87 3.99 3.99

(0.500, 0.500, 0.000): 1.75 1.77 1.82 1.82 2.41 2.41 2.59 3.50 3.65 3.83 4.28 4.28

(0.500, 0.500, 0.500): 1.86 1.86 1.86 1.86 1.86 1.94 1.94 1.94 4.60 4.84 4.84 4.84
